# A search under pressure: Y12ZnSn4

DFT here is VASP in r²SCAN+rVV10.

P1 at 15 GPa, as DFT relaxed it:
Cm; a 10.533, b 4.494, c 16.392, α 90.0, β 92.7, γ 90.0
Y 2a 0.171 0.500 0.898
Y 2a 0.073 0.000 0.764
Y 2a 0.254 0.000 0.614
Y 2a 0.385 0.000 0.830
Y 2a 0.059 0.000 0.376
Y 2a 0.444 0.500 0.562
Y 2a 0.367 0.500 0.135
Y 2a 0.144 0.500 0.496
Y 2a 0.260 0.500 0.314
Y 2a 0.462 0.000 0.256
Y 2a 0.070 0.500 0.074
Y 2a 0.282 0.000 0.014
Zn 2a 0.046 0.500 0.657
Sn 2a 0.354 0.000 0.436
Sn 2a 0.165 0.000 0.194
Sn 2a 0.477 0.500 0.952
Sn 2a 0.278 0.500 0.728
Y has 10 to 13 neighbours at 2.86–3.74 Å; Zn has 10 neighbours at 2.65–3.38 Å; Sn has 10 or 12 neighbours at 2.65–3.33 Å.

VASP's OSZICAR for P1 at 15 GPa, and the stress from its OUTCAR, to which the script adds a correction for the finite basis (the Pulay stress):
       N       E                     dE             d eps       ncg     rms          rms(c)
DAV:   1    -0.358521307824E+03   -0.35852E+03   -0.35406E+01 22224   0.783E+01    0.369E+01
DAV:   2    -0.418092966815E+03   -0.59572E+02   -0.20330E+02 22760   0.175E+02    0.888E+01
DAV:   3    -0.347813212195E+03    0.70280E+02   -0.16006E+02 22664   0.705E+01    0.122E+01
DAV:   4    -0.351279254152E+03   -0.34660E+01   -0.12514E+01 22672   0.361E+01    0.160E+01
DAV:   5    -0.351061344970E+03    0.21791E+00   -0.26205E+00 23264   0.122E+01    0.120E+01
DAV:   6    -0.351106504329E+03   -0.45159E-01   -0.57329E-01 23424   0.657E+00    0.109E+01
DAV:   7    -0.350984448768E+03    0.12206E+00   -0.31264E-01 23064   0.589E+00    0.844E+00
DAV:   8    -0.350908099921E+03    0.76349E-01   -0.18881E-01 23178   0.366E+00    0.575E+00
DAV:   9    -0.350856932799E+03    0.51167E-01   -0.22095E-01 23168   0.332E+00    0.269E+00
DAV:  10    -0.350863244052E+03   -0.63113E-02   -0.39323E-02 21452   0.141E+00    0.211E+00
DAV:  11    -0.350858312556E+03    0.49315E-02   -0.20422E-02 23424   0.136E+00    0.136E+00
DAV:  12    -0.350856680156E+03    0.16324E-02   -0.27055E-02 22548   0.192E+00    0.421E-01
DAV:  13    -0.350856922918E+03   -0.24276E-03   -0.60763E-03 22400   0.118E+00    0.251E-01
DAV:  14    -0.350856937938E+03   -0.15019E-04   -0.19937E-03 22956   0.409E-01    0.214E-01
DAV:  15    -0.350856912621E+03    0.25317E-04   -0.71631E-04 22000   0.322E-01    0.923E-02
DAV:  16    -0.350856941107E+03   -0.28486E-04   -0.27022E-04 19338   0.174E-01    0.110E-01
DAV:  17    -0.350856925529E+03    0.15577E-04   -0.10771E-04 14416   0.140E-01    0.428E-02
DAV:  18    -0.350856923580E+03    0.19495E-05   -0.17881E-05 10212   0.725E-02
   1 F= -.35085692E+03 E0= -.35081603E+03  d E =-.817808E-01
  in kB     148.91255   148.01180   149.88171     0.00000     0.00000     0.42117
  external pressure =      148.94 kB  Pullay stress =        0.00 kB

S1087 at 15 GPa, as DFT relaxed it:
I4/m; a 13.542, b 13.542, c 4.232, α 90.0, β 90.0, γ 90.0
Y 8h 0.875 0.467 0.500
Y 8h 0.634 0.418 0.500
Y 8h 0.181 0.297 0.500
Zn 2b 0.000 0.000 0.500
Sn 8h 0.943 0.233 0.500
Y has 10 to 12 neighbours at 3.00–3.49 Å; Zn has 8 neighbours at 3.00 Å; Sn has 11 neighbours at 3.12–3.33 Å.

VASP's OSZICAR for S1087 at 15 GPa, and the stress from its OUTCAR, to which the script adds a correction for the finite basis (the Pulay stress):
       N       E                     dE             d eps       ncg     rms          rms(c)
DAV:   1    -0.351052674292E+03   -0.35105E+03   -0.55448E+00 20240   0.163E+01    0.660E+00
DAV:   2    -0.351055257905E+03   -0.25836E-02   -0.65650E-01 21888   0.107E+01    0.441E+00
DAV:   3    -0.351057085366E+03   -0.18275E-02   -0.30132E-01 22446   0.410E+00    0.375E+00
DAV:   4    -0.351064230767E+03   -0.71454E-02   -0.14329E-01 22448   0.453E+00    0.538E-01
DAV:   5    -0.351062261125E+03    0.19696E-02   -0.35253E-02 21412   0.321E+00    0.313E-01
DAV:   6    -0.351062536252E+03   -0.27513E-03   -0.10168E-02 22448   0.120E+00    0.122E-01
DAV:   7    -0.351062674143E+03   -0.13789E-03   -0.18956E-03 22424   0.545E-01    0.804E-02
DAV:   8    -0.351062698590E+03   -0.24447E-04   -0.57498E-04 22424   0.231E-01    0.422E-02
DAV:   9    -0.351062685751E+03    0.12839E-04   -0.15147E-04 18220   0.140E-01    0.908E-03
DAV:  10    -0.351062689005E+03   -0.32535E-05   -0.32699E-05 12236   0.676E-02
   1 F= -.35106269E+03 E0= -.35102892E+03  d E =-.675365E-01
  in kB     149.97861   149.97861   148.64664    -0.00008     0.00000     0.00000
  external pressure =      149.53 kB  Pullay stress =        0.00 kB

S259 at 15 GPa, as DFT relaxed it:
Cm; a 16.256, b 4.589, c 11.438, α 90.0, β 113.0, γ 90.0
Y 2a 0.789 0.500 0.814
Y 2a 0.493 0.000 0.794
Y 2a 0.550 0.000 0.404
Y 2a 0.514 0.500 0.576
Y 2a 0.629 0.500 0.900
Y 2a 0.797 0.000 0.990
Y 2a 0.346 0.500 0.670
Y 2a 0.459 0.000 0.084
Y 2a 0.595 0.500 0.210
Y 2a 0.704 0.500 0.523
Y 2a 0.259 0.500 0.359
Y 2a 0.300 0.000 0.201
Zn 2a 0.949 0.000 0.927
Sn 2a 0.146 0.500 0.076
Sn 2a 0.428 0.500 0.267
Sn 2a 0.384 0.000 0.503
Sn 2a 0.657 0.000 0.702
Y has 10 to 13 neighbours at 2.76–3.81 Å; Zn has 8 neighbours at 2.76–3.17 Å; Sn has 10 or 12 neighbours at 2.98–3.37 Å.

VASP's OSZICAR for S259 at 15 GPa, and the stress from its OUTCAR, to which the script adds a correction for the finite basis (the Pulay stress):
       N       E                     dE             d eps       ncg     rms          rms(c)
DAV:   1    -0.351398045303E+03   -0.35140E+03   -0.58063E+00 27304   0.170E+01    0.616E+00
DAV:   2    -0.351381771043E+03    0.16274E-01   -0.76501E-01 28808   0.127E+01    0.458E+00
DAV:   3    -0.351389209604E+03   -0.74386E-02   -0.28822E-01 30248   0.500E+00    0.316E+00
DAV:   4    -0.351397621895E+03   -0.84123E-02   -0.14911E-01 30256   0.368E+00    0.113E+00
DAV:   5    -0.351394635376E+03    0.29865E-02   -0.53615E-02 30248   0.199E+00    0.354E-01
DAV:   6    -0.351394765611E+03   -0.13024E-03   -0.99778E-03 30224   0.129E+00    0.252E-01
DAV:   7    -0.351394858144E+03   -0.92532E-04   -0.25626E-03 30256   0.511E-01    0.137E-01
DAV:   8    -0.351394892083E+03   -0.33940E-04   -0.81605E-04 30256   0.253E-01    0.614E-02
DAV:   9    -0.351394887326E+03    0.47573E-05   -0.25591E-04 28016   0.202E-01    0.291E-02
DAV:  10    -0.351394883427E+03    0.38991E-05   -0.82077E-05 23744   0.824E-02    0.156E-02
DAV:  11    -0.351394877127E+03    0.62998E-05   -0.10858E-05 13112   0.574E-02    0.679E-03
DAV:  12    -0.351394876871E+03    0.25595E-06   -0.51869E-06 12344   0.423E-02
   1 F= -.35139488E+03 E0= -.35135952E+03  d E =-.707125E-01
  in kB     149.46708   149.57644   149.25859    -0.00000    -0.00000     0.10040
  external pressure =      149.43 kB  Pullay stress =        0.00 kB

Y2Zn at 15 GPa, as DFT relaxed it:
Pnma; a 6.258, b 4.733, c 8.534, α 90.0, β 90.0, γ 90.0
Y 4c 0.821 0.250 0.579
Y 4c 0.512 0.750 0.696
Zn 4c 0.269 0.250 0.598
Y has 11 or 12 neighbours at 2.77–3.53 Å; Zn has 7 neighbours at 2.77–2.93 Å.

VASP's OSZICAR for Y2Zn at 15 GPa, and the stress from its OUTCAR, to which the script adds a correction for the finite basis (the Pulay stress):
       N       E                     dE             d eps       ncg     rms          rms(c)
DAV:   1    -0.195811823965E+03   -0.19581E+03   -0.36469E+00 13352   0.152E+01    0.395E+00
DAV:   2    -0.195718197143E+03    0.93627E-01   -0.10550E+00 14832   0.134E+01    0.396E+00
DAV:   3    -0.195709880468E+03    0.83167E-02   -0.81881E-02 13760   0.396E+00    0.292E+00
DAV:   4    -0.195711896709E+03   -0.20162E-02   -0.39313E-02 13232   0.139E+00    0.489E-01
DAV:   5    -0.195710803019E+03    0.10937E-02   -0.66248E-03 14464   0.524E-01    0.249E-01
DAV:   6    -0.195710840288E+03   -0.37269E-04   -0.52468E-04 14896   0.173E-01    0.612E-02
DAV:   7    -0.195710834395E+03    0.58933E-05   -0.97003E-05 12528   0.535E-02    0.262E-02
DAV:   8    -0.195710832276E+03    0.21191E-05   -0.10633E-05  7104   0.234E-02
   1 F= -.19571083E+03 E0= -.19570098E+03  d E =-.196993E-01
  in kB     149.10511   150.60976   150.18732     0.00000     0.00000     0.00000
  external pressure =      149.97 kB  Pullay stress =        0.00 kB

Y2Sn at 15 GPa, as DFT relaxed it:
Pnma; a 6.319, b 4.652, c 9.583, α 90.0, β 90.0, γ 90.0
Y 4c 0.663 0.250 0.049
Y 4c 0.913 0.750 0.203
Sn 4c 0.188 0.250 0.128
Y has 12 or 13 neighbours at 2.99–3.68 Å; Sn has 10 neighbours at 2.99–3.40 Å.

VASP's OSZICAR for Y2Sn at 15 GPa, and the stress from its OUTCAR, to which the script adds a correction for the finite basis (the Pulay stress):
       N       E                     dE             d eps       ncg     rms          rms(c)
DAV:   1    -0.264410143082E+03   -0.26441E+03   -0.32428E+00 11208   0.111E+01    0.326E+00
DAV:   2    -0.264422153199E+03   -0.12010E-01   -0.24125E-01 12784   0.777E+00    0.289E+00
DAV:   3    -0.264424328278E+03   -0.21751E-02   -0.58065E-02 12600   0.308E+00    0.182E+00
DAV:   4    -0.264428388514E+03   -0.40602E-02   -0.20549E-02 11744   0.157E+00    0.221E-01
DAV:   5    -0.264428166200E+03    0.22231E-03   -0.33054E-03 12424   0.840E-01    0.109E-01
DAV:   6    -0.264428223588E+03   -0.57389E-04   -0.46350E-04 11800   0.169E-01    0.474E-02
DAV:   7    -0.264428224068E+03   -0.47958E-06   -0.45650E-05  7744   0.101E-01    0.171E-02
DAV:   8    -0.264428208117E+03    0.15951E-04   -0.35317E-05  7816   0.355E-02    0.838E-03
DAV:   9    -0.264428203553E+03    0.45635E-05   -0.71153E-06  5760   0.463E-02    0.268E-03
DAV:  10    -0.264428203345E+03    0.20861E-06   -0.19656E-06  5184   0.255E-02
   1 F= -.26442820E+03 E0= -.26441427E+03  d E =-.278597E-01
  in kB     149.05271   148.35693   149.35589    -0.00000     0.00000     0.00000
  external pressure =      148.92 kB  Pullay stress =        0.00 kB

Y at 15 GPa, as DFT relaxed it:
P63/mmc; a 3.312, b 3.312, c 10.658, α 90.0, β 90.0, γ 120.0
Y 2a 0.000 0.000 0.000
Y 2c 0.333 0.667 0.250
Y has 12 neighbours at 3.28–3.31 Å.

VASP's OSZICAR for Y at 15 GPa, and the stress from its OUTCAR, to which the script adds a correction for the finite basis (the Pulay stress):
       N       E                     dE             d eps       ncg     rms          rms(c)
DAV:   1    -0.789177820588E+02   -0.78918E+02   -0.93980E-01  2816   0.651E+00    0.296E+00
DAV:   2    -0.789194502473E+02   -0.16682E-02   -0.12189E-01  3832   0.161E+00    0.243E+00
DAV:   3    -0.789200604444E+02   -0.61020E-03   -0.14389E-02  3688   0.686E-01    0.152E+00
DAV:   4    -0.789216051830E+02   -0.15447E-02   -0.73450E-03  3696   0.471E-01    0.294E-01
DAV:   5    -0.789214996922E+02    0.10549E-03   -0.88825E-04  3744   0.147E-01    0.101E-01
DAV:   6    -0.789215210055E+02   -0.21313E-04   -0.81149E-05  3272   0.661E-02    0.322E-02
DAV:   7    -0.789215225186E+02   -0.15132E-05   -0.10085E-05  3664   0.157E-02    0.135E-02
DAV:   8    -0.789215224450E+02    0.73625E-07   -0.21458E-07  1732   0.263E-03
   1 F= -.78921522E+02 E0= -.78910677E+02  d E =-.216918E-01
  in kB     148.39086   148.39086   146.41241     0.00000     0.00000     0.00000
  external pressure =      147.73 kB  Pullay stress =        0.00 kB
